# Searches of neighbouring compositions: Ce3Tl2Zn2O9

DFT here is VASP in r²SCAN+rVV10. “The potential” is a learned interatomic potential.

Ce3Tl2Zn2O10, as DFT relaxed it:
Cc; a 33.148, b 5.513, c 5.418, α 90.0, β 98.0, γ 90.0
Ce 4a 0.799 0.757 0.819
Ce 4a 0.882 0.745 0.389
Ce 4a 0.718 0.721 0.268
Tl 4a 0.539 0.207 0.111
Tl 4a 0.958 0.756 0.950
Zn 4a 0.604 0.318 0.678
Zn 4a 0.647 0.817 0.725
O 4a 0.922 0.001 0.175
O 4a 0.754 0.004 0.029
O 4a 0.690 0.367 0.117
O 4a 0.923 0.500 0.175
O 4a 0.554 0.173 0.519
O 4a 0.841 0.499 0.104
O 4a 0.839 0.998 0.102
O 4a 0.761 0.512 0.035
O 4a 0.652 0.852 0.091
O 4a 0.599 0.346 0.042
Ce has 7 or 8 O at 2.26–2.44 Å; Tl has 3 or 4 O at 2.20–2.29 Å; Zn has 4 O at 1.92–2.00 Å; Tl–Tl contacts of 2.73 Å.

The relaxation of Ce3Tl2Zn2O10 on the coarser k-mesh, printed by the script:
step   energy/eV  volume/Å³  force/(eV/Å)  pressure/GPa  cycles
   1  -627.70246    481.077        0.3792         2.999       5
   2  -627.70246    481.077        0.3789         2.986       5
   3  -627.83292    489.931        0.0466         0.082       5
   4    -627.834    490.338        0.0127        -0.009      16

VASP's OSZICAR for Ce3Tl2Zn2O10, on the final 5×4×2 k-mesh:
       N       E                     dE             d eps       ncg     rms          rms(c)
DAV:   1    -0.627835675089E+03   -0.62784E+03   -0.12071E-04  8630   0.880E-02    0.227E-02
DAV:   2    -0.627835677414E+03   -0.23251E-05   -0.29965E-05  6240   0.380E-02    0.196E-02
DAV:   3    -0.627835676690E+03    0.72406E-06   -0.81076E-06  4370   0.216E-02    0.167E-02
DAV:   4    -0.627835675363E+03    0.13272E-05   -0.36450E-06  4350   0.222E-02    0.132E-02
DAV:   5    -0.627835674236E+03    0.11270E-05   -0.43956E-06  4340   0.157E-02
   1 F= -.62783567E+03 E0= -.62783567E+03  d E =-.228959E-12

CeTl2Zn2O5, as DFT relaxed it:
P-1; a 5.576, b 6.024, c 10.474, α 103.2, β 95.5, γ 105.4
Ce 2i 0.133 0.816 0.591
Tl 2i 0.659 0.820 0.055
Tl 2i 0.029 0.508 0.823
Zn 2i 0.320 0.082 0.282
Zn 2i 0.486 0.359 0.621
O 2i 0.762 0.889 0.528
O 2i 0.520 0.863 0.266
O 2i 0.618 0.364 0.307
O 2i 0.992 0.894 0.795
O 2i 0.836 0.441 0.590
Ce has 7 O at 2.21–2.42 Å; Tl has 2 or 3 O at 2.37–2.55 Å; Zn has 4 O at 1.90–2.07 Å.

The relaxation of CeTl2Zn2O5 on the coarser k-mesh, printed by the script:
step   energy/eV  volume/Å³  force/(eV/Å)  pressure/GPa  cycles
   1  -401.21789    327.221        0.3488         0.994      15
   2  -401.21209    320.706        0.3589         1.743      18
   3  -401.28171    325.062        0.0336        -0.072      42
   4  -401.28243    323.922        0.0085        -0.087      17
   5  -401.28085    322.613        0.0122         0.419      14
   6  -401.28224    323.671        0.0048         0.245      21
   7  -401.28242     323.87        0.0041         0.324      20
   8  -401.28236    324.011        0.0107         0.681      19
   9  -401.27463    325.979        0.0853         0.119      15
  10  -401.28227    325.485        0.0166         0.022      17

VASP's OSZICAR for CeTl2Zn2O5, on the final 5×4×3 k-mesh:
       N       E                     dE             d eps       ncg     rms          rms(c)
DAV:   1    -0.401861388679E+03   -0.40186E+03   -0.52525E+00 11712   0.294E+01    0.953E+00
DAV:   2    -0.401274370567E+03    0.58702E+00   -0.10544E+00 12248   0.170E+01    0.109E+01
DAV:   3    -0.401298019420E+03   -0.23649E-01   -0.39287E-01 13320   0.415E+00    0.650E+00
DAV:   4    -0.401291774612E+03    0.62448E-02   -0.39358E-02 12080   0.416E+00    0.443E+00
DAV:   5    -0.401286820906E+03    0.49537E-02   -0.60323E-02 12544   0.545E+00    0.239E+00
DAV:   6    -0.401288274188E+03   -0.14533E-02   -0.16787E-02 11920   0.317E+00    0.111E+00
DAV:   7    -0.401284865971E+03    0.34082E-02   -0.61385E-03 12424   0.169E+00    0.720E-01
DAV:   8    -0.401285138041E+03   -0.27207E-03   -0.24299E-03 12704   0.680E-01    0.490E-01
DAV:   9    -0.401285046331E+03    0.91710E-04   -0.35138E-04 12392   0.162E-01    0.379E-01
DAV:  10    -0.401285129910E+03   -0.83580E-04   -0.19756E-04 13448   0.114E-01    0.301E-01
DAV:  11    -0.401284997000E+03    0.13291E-03   -0.14021E-04 11584   0.130E-01    0.169E-01
DAV:  12    -0.401284995902E+03    0.10984E-05   -0.10405E-04 11664   0.956E-02    0.468E-02
DAV:  13    -0.401284999244E+03   -0.33418E-05   -0.74234E-06  5264   0.355E-02
   1 F= -.40128500E+03 E0= -.40128500E+03  d E =-.424763E-20

Ce5Tl2Zn2O13, as DFT relaxed it:
P1; a 3.684, b 6.691, c 13.730, α 88.2, β 89.8, γ 74.2
Ce 0.001 0.910 0.923
Ce 0.723 0.465 0.812
Ce 0.446 0.025 0.684
Ce 0.170 0.582 0.570
Ce 0.890 0.150 0.442
Tl 0.271 0.344 0.051
Tl 0.829 0.901 0.176
Zn 0.602 0.713 0.368
Zn 0.264 0.423 0.250
O 0.056 0.811 0.400
O 0.991 0.939 0.589
O 0.351 0.222 0.537
O 0.490 0.904 0.024
O 0.826 0.248 0.954
O 0.700 0.550 0.252
O 0.174 0.558 0.903
O 0.627 0.664 0.655
O 0.712 0.501 0.476
O 0.263 0.389 0.718
O 0.378 0.184 0.339
O 0.541 0.829 0.829
O 0.904 0.107 0.772
Ce has 7 or 8 O at 2.24–2.47 Å; Tl has 2 or 3 O at 2.35–2.69 Å; Zn has 3 or 4 O at 1.94–2.02 Å.

The relaxation of Ce5Tl2Zn2O13 on the coarser k-mesh, printed by the script:
step   energy/eV  volume/Å³  force/(eV/Å)  pressure/GPa  cycles
   1  -412.97631    322.007        0.3426         2.496      27
   2  -413.04521    325.634        0.0456        -0.033      51
   3  -413.04633    325.496        0.0144         0.065      16

VASP's OSZICAR for Ce5Tl2Zn2O13, on the final 7×4×2 k-mesh:
       N       E                     dE             d eps       ncg     rms          rms(c)
DAV:   1    -0.413045022638E+03   -0.41305E+03   -0.11876E-04 14168   0.538E-02    0.239E-02
DAV:   2    -0.413045022936E+03   -0.29857E-06   -0.75521E-06  7044   0.273E-02    0.207E-02
DAV:   3    -0.413045022377E+03    0.55894E-06   -0.20282E-06  6660   0.250E-02    0.158E-02
DAV:   4    -0.413045022324E+03    0.53216E-07   -0.19206E-06  5900   0.342E-02    0.100E-02
DAV:   5    -0.413045022219E+03    0.10509E-06   -0.23689E-06  5496   0.178E-02
   1 F= -.41304502E+03 E0= -.41304502E+03  d E =-.188004E-26

Ce3Tl2ZnO8, as DFT relaxed it:
C2/m; a 24.460, b 3.646, c 11.103, α 90.0, β 116.6, γ 90.0
Ce 4i 0.413 0.500 0.418
Ce 4i 0.088 0.000 0.092
Ce 4i 0.002 0.500 0.754
Tl 4i 0.315 0.000 0.530
Tl 4i 0.181 0.500 0.924
Zn 4i 0.228 0.500 0.242
O 4i 0.313 0.500 0.358
O 4i 0.194 0.000 0.189
O 4i 0.497 0.500 0.372
O 4i 0.498 0.500 0.122
O 4i 0.406 0.000 0.284
O 4i 0.089 0.500 0.211
O 4i 0.094 0.500 0.970
O 4i 0.415 0.000 0.542
Ce has 7 or 8 O at 2.22–2.47 Å; Tl has 2 or 4 O at 2.33–2.78 Å; Zn has 3 O at 1.90–1.98 Å.

The relaxation of Ce3Tl2ZnO8 on the coarser k-mesh, printed by the script:
step   energy/eV  volume/Å³  force/(eV/Å)  pressure/GPa  cycles
   1  -578.50842    436.536        0.3472         2.273       5
   2  -578.50842    436.536        0.3478         2.329       5
   3  -578.58203    442.809        0.0147         0.021      28

VASP's OSZICAR for Ce3Tl2ZnO8, on the final 7×3×2 k-mesh:
       N       E                     dE             d eps       ncg     rms          rms(c)
DAV:   1    -0.587894522064E+03   -0.58789E+03   -0.10638E+01 12750   0.281E+01    0.802E+01
DAV:   2    -0.600732860276E+03   -0.12838E+02   -0.13151E+03 13500   0.223E+02    0.357E+01
DAV:   3    -0.608716037669E+03   -0.79832E+01   -0.22381E+02 12525   0.527E+01    0.340E+01
DAV:   4    -0.600621521745E+03    0.80945E+01   -0.20564E+01 12600   0.221E+01    0.327E+01
DAV:   5    -0.600342905264E+03    0.27862E+00   -0.31011E+00 13890   0.650E+00    0.366E+01
DAV:   6    -0.600034313127E+03    0.30859E+00   -0.21735E-01 15060   0.191E+00    0.375E+01
DAV:   7    -0.599306824280E+03    0.72749E+00   -0.61639E-02 15165   0.108E+00    0.384E+01
DAV:   8    -0.582097799989E+03    0.17209E+02   -0.25435E+01 13695   0.240E+01    0.968E+01
DAV:   9    -0.585828521453E+03   -0.37307E+01   -0.61828E+00 13560   0.967E+00    0.681E+01
DAV:  10    -0.588543620851E+03   -0.27151E+01   -0.13558E+01 13140   0.129E+01    0.343E+01
DAV:  11    -0.584469993161E+03    0.40736E+01   -0.16141E+00 12795   0.701E+00    0.213E+01
DAV:  12    -0.582164667828E+03    0.23053E+01   -0.38518E+00 13320   0.960E+00    0.105E+02
DAV:  13    -0.582466748606E+03   -0.30208E+00   -0.12629E+00 14580   0.374E+00    0.158E+02
DAV:  14    -0.583152953276E+03   -0.68620E+00   -0.20422E-01 14265   0.219E+00    0.175E+02
DAV:  15    -0.582674782910E+03    0.47817E+00   -0.11668E-01 12990   0.213E+00    0.128E+02
DAV:  16    -0.582656617797E+03    0.18165E-01   -0.49179E-02 13515   0.794E-01    0.120E+02
DAV:  17    -0.582582934788E+03    0.73683E-01   -0.65857E-03 15330   0.343E-01    0.116E+02
DAV:  18    -0.582703001961E+03   -0.12007E+00   -0.87938E-03 13425   0.372E-01    0.115E+02
DAV:  19    -0.582642412974E+03    0.60589E-01   -0.11868E-02 12225   0.530E-01    0.125E+02
DAV:  20    -0.582737449673E+03   -0.95037E-01   -0.50328E-03 14475   0.353E-01    0.127E+02
DAV:  21    -0.581306379137E+03    0.14311E+01   -0.31318E-01 13185   0.305E+00    0.131E+02
DAV:  22    -0.578834600107E+03    0.24718E+01   -0.23838E+00 12900   0.824E+00    0.940E+01
DAV:  23    -0.579143361997E+03   -0.30876E+00   -0.54014E-01 12240   0.349E+00    0.944E+01
DAV:  24    -0.579608160579E+03   -0.46480E+00   -0.27177E-01 13710   0.254E+00    0.865E+01
DAV:  25    -0.579480248966E+03    0.12791E+00   -0.59188E-02 12255   0.128E+00    0.838E+01
DAV:  26    -0.579141276107E+03    0.33897E+00   -0.78221E-02 12600   0.229E+00    0.627E+01
DAV:  27    -0.578772753189E+03    0.36852E+00   -0.38398E-01 12795   0.537E+00    0.353E+01
DAV:  28    -0.578884007616E+03   -0.11125E+00   -0.42467E-01 13425   0.220E+00    0.280E+01
DAV:  29    -0.578874696335E+03    0.93113E-02   -0.47065E-02 13485   0.975E-01    0.278E+01
DAV:  30    -0.578881706982E+03   -0.70106E-02   -0.51828E-03 14595   0.365E-01    0.275E+01
DAV:  31    -0.578916783005E+03   -0.35076E-01   -0.48450E-03 13230   0.460E-01    0.264E+01
DAV:  32    -0.578956625484E+03   -0.39842E-01   -0.71207E-03 13455   0.492E-01    0.254E+01
DAV:  33    -0.578985387706E+03   -0.28762E-01   -0.18013E-02 12180   0.135E+00    0.242E+01
DAV:  34    -0.578803633956E+03    0.18175E+00   -0.18222E-01 13350   0.332E+00    0.208E+01
DAV:  35    -0.578612066484E+03    0.19157E+00   -0.20717E-01 13080   0.280E+00    0.170E+01
DAV:  36    -0.578603468795E+03    0.85977E-02   -0.59479E-02 13050   0.988E-01    0.168E+01
DAV:  37    -0.578595510135E+03    0.79587E-02   -0.98789E-03 14295   0.463E-01    0.155E+01
DAV:  38    -0.578578494230E+03    0.17016E-01   -0.27989E-02 12975   0.118E+00    0.118E+01
DAV:  39    -0.578592564398E+03   -0.14070E-01   -0.55285E-02 12435   0.154E+00    0.767E+00
DAV:  40    -0.578593781277E+03   -0.12169E-02   -0.29224E-02 12915   0.916E-01    0.633E+00
DAV:  41    -0.578586258816E+03    0.75225E-02   -0.56048E-03 12060   0.469E-01    0.665E+00
DAV:  42    -0.578580924541E+03    0.53343E-02   -0.74139E-03 12240   0.630E-01    0.567E+00
DAV:  43    -0.578571992404E+03    0.89321E-02   -0.45128E-03 11985   0.600E-01    0.414E+00
DAV:  44    -0.578567963422E+03    0.40290E-02   -0.89814E-03 12795   0.506E-01    0.282E+00
DAV:  45    -0.578568097164E+03   -0.13374E-03   -0.25652E-03 11115   0.352E-01    0.263E+00
DAV:  46    -0.578567431364E+03    0.66580E-03   -0.44613E-03 13695   0.306E-01    0.208E+00
DAV:  47    -0.578566129346E+03    0.13020E-02   -0.27478E-03 12570   0.453E-01    0.231E+00
DAV:  48    -0.578566288470E+03   -0.15912E-03   -0.33887E-03 14115   0.216E-01    0.254E+00
DAV:  49    -0.578566339537E+03   -0.51068E-04   -0.43257E-04 12105   0.947E-02    0.231E+00
DAV:  50    -0.578566526314E+03   -0.18678E-03   -0.40776E-04 11520   0.167E-01    0.216E+00
DAV:  51    -0.578566644938E+03   -0.11862E-03   -0.66451E-04 10785   0.233E-01    0.156E+00
DAV:  52    -0.578567051491E+03   -0.40655E-03   -0.13093E-03 12045   0.368E-01    0.138E+00
DAV:  53    -0.578566393222E+03    0.65827E-03   -0.11706E-03 11820   0.187E-01    0.138E+00
DAV:  54    -0.578566364264E+03    0.28958E-04   -0.18863E-04 12330   0.860E-02    0.108E+00
DAV:  55    -0.578566247348E+03    0.11692E-03   -0.10222E-04 10050   0.917E-02    0.924E-01
DAV:  56    -0.578566255852E+03   -0.85034E-05   -0.11679E-04 11490   0.421E-02    0.496E-01
DAV:  57    -0.578566253925E+03    0.19272E-05   -0.12546E-05  6555   0.252E-02
   1 F= -.57856625E+03 E0= -.57856625E+03  d E =-.615261E-13

Tl4O3, as DFT relaxed it:
P21/m; a 7.584, b 3.476, c 10.916, α 90.0, β 109.4, γ 90.0
Tl 2e 0.426 0.750 0.609
Tl 2e 0.066 0.250 0.367
Tl 2e 0.306 0.250 0.854
Tl 2e 0.778 0.250 0.867
O 2e 0.222 0.250 0.599
O 2e 0.475 0.250 0.174
O 2e 0.636 0.250 0.611
Tl has 3 or 6 O at 2.23–2.79 Å.

The relaxation of Tl4O3 on the coarser k-mesh, printed by the script:
step   energy/eV  volume/Å³  force/(eV/Å)  pressure/GPa  cycles
   1  -466.08448    280.253        0.1329        -0.918       9
   2  -466.10356    274.683        0.1252        -0.376      11
   3  -466.11226    270.468        0.0301          0.14      12
   4  -466.11419    271.455        0.0049         0.008      12

VASP's OSZICAR for Tl4O3, on the final 7×3×3 k-mesh:
       N       E                     dE             d eps       ncg     rms          rms(c)
DAV:   1    -0.466274067689E+03   -0.46627E+03   -0.34533E+00  6624   0.306E+01    0.218E+00
DAV:   2    -0.466140825454E+03    0.13324E+00   -0.98573E-01  6080   0.153E+01    0.111E+00
DAV:   3    -0.466121585198E+03    0.19240E-01   -0.17138E-01  6432   0.446E+00    0.584E-01
DAV:   4    -0.466112370347E+03    0.92149E-02   -0.64906E-02  6304   0.266E+00    0.285E-01
DAV:   5    -0.466113462324E+03   -0.10920E-02   -0.28894E-02  5720   0.172E+00    0.159E-01
DAV:   6    -0.466113418467E+03    0.43857E-04   -0.58078E-03  5496   0.827E-01    0.816E-02
DAV:   7    -0.466113367055E+03    0.51412E-04   -0.74245E-04  7200   0.546E-01    0.391E-02
DAV:   8    -0.466113385326E+03   -0.18271E-04   -0.28729E-04  6192   0.176E-01    0.179E-02
DAV:   9    -0.466113389059E+03   -0.37332E-05   -0.50433E-05  5480   0.105E-01    0.942E-03
DAV:  10    -0.466113391726E+03   -0.26666E-05   -0.35613E-06  2520   0.403E-02
   1 F= -.46611339E+03 E0= -.46611339E+03  d E =-.706874E-32

Tl2O3, as DFT relaxed it:
Ia-3; a 10.576, b 10.576, c 10.576, α 90.0, β 90.0, γ 90.0
Tl 8a 0.500 0.000 0.000
Tl 24d 0.217 0.000 0.750
O 48e 0.139 0.367 0.404
Tl has 6 O at 2.22–2.31 Å.

The relaxation of Tl2O3 on the coarser k-mesh, printed by the script:
step    energy/eV  volume/Å³  force/(eV/Å)  pressure/GPa  cycles
   1  -1013.44523     596.55        0.0705        -1.074       7
   2  -1013.46616    591.472        0.0031         0.022      12

VASP's OSZICAR for Tl2O3, on the final 5×5×5 k-mesh:
       N       E                     dE             d eps       ncg     rms          rms(c)
DAV:   1    -0.101344010439E+04   -0.10134E+04   -0.72640E+00  7808   0.167E+01    0.229E+00
DAV:   2    -0.101343387395E+04    0.62304E-02   -0.67782E-01  9016   0.371E+00    0.133E+00
DAV:   3    -0.101344380098E+04   -0.99270E-02   -0.65879E-02  7536   0.175E+00    0.580E-01
DAV:   4    -0.101344720137E+04   -0.34004E-02   -0.64184E-03  9104   0.712E-01    0.116E-01
DAV:   5    -0.101344727028E+04   -0.68914E-04   -0.88612E-04  8992   0.239E-01    0.374E-02
DAV:   6    -0.101344729673E+04   -0.26447E-04   -0.15027E-04  6824   0.846E-02    0.143E-02
DAV:   7    -0.101344730766E+04   -0.10938E-04   -0.36614E-05  4240   0.456E-02
   1 F= -.10134473E+04 E0= -.10134449E+04  d E =-.476874E-02

The lowest states of the two searches for CeTl2Zn2O5, in the potential:
group  atoms  Å³/atom  meV/atom
P-1       20    16.36       0.0
P-1       20    16.36       0.0
Cm        20    15.48       6.1
Cm        20    15.87      10.6
P1        40    16.80      14.9
Cm        20    16.66      16.5
Cm        20    16.84      16.6
P-1       20    17.02      18.6
P1        20    16.54      24.2
P1        20    16.74      25.2
P1        20    15.86      26.7
P-1       40    16.95      33.2

The lowest of them:
P-1; a 5.581, b 6.023, c 10.502, α 103.0, β 95.9, γ 105.1
Ce 2i 0.132 0.814 0.589
Tl 2i 0.659 0.821 0.062
Tl 2i 0.038 0.518 0.822
Zn 2i 0.320 0.086 0.283
Zn 2i 0.487 0.358 0.622
O 2i 0.766 0.891 0.527
O 2i 0.526 0.871 0.269
O 2i 0.619 0.365 0.309
O 2i 0.997 0.892 0.791
O 2i 0.838 0.440 0.590
Ce has 7 O at 2.19–2.41 Å; Tl has 2 or 3 O at 2.35–2.52 Å; Zn has 4 O at 1.91–2.08 Å.

The lowest states of the two searches for Ce2Tl2Zn2O7, in the potential:
group  atoms  Å³/atom  meV/atom
C2/m      13    15.06       0.0
C2/m      13    15.06       0.0
P1        13    15.86      17.5
Cm        13    15.76      17.6
Cm        13    16.05      27.7
Cm        13    16.43      33.1
Cm        13    16.42      33.1
Cm        13    15.67      37.9
P1        26    15.56      39.6
P1        52    15.40      43.2
P1        26    15.43      46.8
P1        26    14.89      49.2

The lowest of them:
C2/m; a 13.764, b 3.610, c 8.069, α 90.0, β 102.3, γ 90.0
Ce 4i 0.853 0.500 0.945
Tl 4i 0.647 0.000 0.580
Zn 4i 0.512 0.500 0.268
O 4i 0.986 0.500 0.164
O 4i 0.851 0.000 0.781
O 2c 0.000 0.000 0.500
O 4i 0.814 0.000 0.104
Ce has 7 O at 2.23–2.56 Å; Tl has 6 O at 2.69–3.07 Å; Zn has 4 O at 1.92–2.01 Å.

The lowest states of the two searches for Ce5Tl2Zn2O13, in the potential:
group  atoms  Å³/atom  meV/atom
P1        22    14.64       0.0
P1        44    14.73       8.3
P1        44    14.78      12.5
P1        44    15.24      12.7
Cm        22    14.28      16.6
P1        44    15.05      16.8
P1        22    15.17      53.2
P1        22    15.14      55.4
P-1       44    15.04      56.5
P-1       44    14.99      60.9
P1        22    15.24      62.6
P-1       44    14.91      63.8

The lowest of them:
P1; a 3.663, b 6.655, c 13.736, α 87.9, β 89.9, γ 74.2
Ce 0.006 0.908 0.920
Ce 0.726 0.464 0.811
Ce 0.447 0.026 0.684
Ce 0.169 0.584 0.570
Ce 0.887 0.152 0.445
Tl 0.275 0.345 0.049
Tl 0.810 0.898 0.172
Zn 0.600 0.715 0.369
Zn 0.262 0.421 0.250
O 0.054 0.814 0.405
O 0.990 0.942 0.590
O 0.350 0.224 0.539
O 0.502 0.896 0.021
O 0.830 0.246 0.953
O 0.695 0.555 0.251
O 0.179 0.556 0.901
O 0.628 0.664 0.655
O 0.711 0.501 0.477
O 0.264 0.390 0.718
O 0.374 0.186 0.344
O 0.545 0.827 0.828
O 0.906 0.107 0.773
Ce has 7 or 8 O at 2.23–2.65 Å; Tl has 2 or 3 O at 2.34–2.63 Å; Zn has 3 or 4 O at 1.95–2.02 Å.

The lowest states of the two searches for Ce6Tl2Zn2O15, in the potential:
group  atoms  Å³/atom  meV/atom
P1        50    14.92       0.0
Cm        25    15.40       0.1
P1        25    15.03       0.3
P1        50    14.83       0.3
P1        25    14.69       1.3
P1        25    14.64       2.7
P1        25    14.77      16.5
P1        50    14.63      17.3
P1        50    14.65      17.5
P1        50    14.80      18.3
P1        50    14.61      18.4
P1        50    14.81      18.5

The lowest of them:
P1; a 3.639, b 12.961, c 15.956, α 97.6, β 90.1, γ 90.1
Ce 0.972 0.558 0.673
Ce 0.473 0.782 0.796
Ce 0.971 0.799 0.001
Ce 0.471 0.579 0.466
Ce 0.972 0.816 0.592
Ce 0.471 0.608 0.105
Ce 0.473 0.057 0.663
Ce 0.975 0.281 0.779
Ce 0.480 0.298 0.984
Ce 0.973 0.075 0.458
Ce 0.472 0.318 0.573
Ce 0.972 0.119 0.103
Tl 0.472 0.919 0.209
Tl 0.992 0.527 0.895
Tl 0.240 0.390 0.209
Tl 0.462 0.041 0.878
Zn 0.967 0.643 0.307
Zn 0.471 0.836 0.402
Zn 0.482 0.193 0.299
Zn 0.968 0.363 0.401
O 0.468 0.693 0.346
O 0.972 0.737 0.710
O 0.967 0.594 0.187
O 0.473 0.603 0.755
O 0.971 0.905 0.411
O 0.472 0.501 0.595
O 0.471 0.776 0.090
O 0.971 0.860 0.866
O 0.472 0.777 0.515
O 0.972 0.634 0.550
O 0.970 0.634 0.026
O 0.972 0.951 0.079
O 0.470 0.736 0.922
O 0.970 0.535 0.388
O 0.473 0.883 0.679
O 0.980 0.264 0.298
O 0.474 0.234 0.694
O 0.472 0.116 0.185
O 0.974 0.102 0.744
O 0.470 0.399 0.445
O 0.973 0.988 0.585
O 0.975 0.288 0.080
O 0.478 0.350 0.847
O 0.972 0.261 0.501
O 0.473 0.124 0.543
O 0.474 0.128 0.018
O 0.464 0.462 0.021
O 0.979 0.231 0.909
O 0.474 0.091 0.378
O 0.973 0.380 0.664
Ce has 6 to 8 O at 2.13–2.58 Å; Tl has 1 to 4 O at 2.35–2.89 Å (uncounted ones from 2.85); Zn has 4 or 5 O at 1.93–2.26 Å.

The lowest states of the two searches for Ce3Tl2ZnO8, in the potential:
group  atoms  Å³/atom  meV/atom
C2/m      28    15.59       0.0
C2/m      28    15.59       0.0
Cm        42    15.61       2.7
Cm        42    15.61       3.1
Imm2      28    15.61       3.2
Imm2      28    15.61       3.2
Cm        42    15.62       3.5
Cm        42    15.61       5.2
Cm        42    15.52       7.7
P-1       56    15.86      11.5
Cm        42    15.60      12.3
Cm        14    15.69      12.6

The lowest of them:
C2/m; a 24.251, b 3.633, c 11.045, α 90.0, β 116.2, γ 90.0
Ce 4i 0.414 0.500 0.420
Ce 4i 0.088 0.000 0.090
Ce 4i 0.002 0.500 0.754
Tl 4i 0.315 0.000 0.529
Tl 4i 0.180 0.500 0.919
Zn 4i 0.228 0.500 0.242
O 4i 0.314 0.500 0.360
O 4i 0.193 0.000 0.188
O 4i 0.498 0.500 0.372
O 4i 0.498 0.500 0.122
O 4i 0.407 0.000 0.287
O 4i 0.088 0.500 0.209
O 4i 0.094 0.500 0.968
O 4i 0.415 0.000 0.543
Ce has 7 or 8 O at 2.20–2.45 Å; Tl has 2 or 4 O at 2.32–2.80 Å; Zn has 3 O at 1.91–1.98 Å.

The lowest states of the two searches for Ce3Tl2Zn2O10, in the potential:
group  atoms  Å³/atom  meV/atom
Cc        34    14.15       0.0
Cc        34    14.32       4.9
Cc        34    14.21       8.4
Cc        34    14.21       9.1
P1        34    14.29      15.0
Amm2      17    14.00      15.1
P-1       34    13.49      25.9
P-1       34    13.46      28.1
P1        34    13.51      29.8
C2        34    13.49      30.0
P1        34    13.52      31.6
C2        34    13.47      32.3

The lowest of them:
Cc; a 32.880, b 5.487, c 5.385, α 90.0, β 98.0, γ 90.0
Ce 4a 0.800 0.757 0.818
Ce 4a 0.882 0.744 0.388
Ce 4a 0.718 0.720 0.267
Tl 4a 0.538 0.205 0.111
Tl 4a 0.958 0.757 0.949
Zn 4a 0.603 0.318 0.679
Zn 4a 0.647 0.817 0.725
O 4a 0.922 0.002 0.174
O 4a 0.755 0.005 0.031
O 4a 0.691 0.367 0.116
O 4a 0.923 0.500 0.175
O 4a 0.553 0.171 0.516
O 4a 0.842 0.497 0.104
O 4a 0.839 0.997 0.101
O 4a 0.762 0.514 0.035
O 4a 0.653 0.849 0.095
O 4a 0.598 0.344 0.045
Ce has 7 or 8 O at 2.24–2.43 Å; Tl has 3 or 4 O at 2.17–2.27 Å; Zn has 4 O at 1.92–2.00 Å; Tl–Tl contacts of 2.68 Å.

The lowest states of the two searches for Ce3Tl2Zn2O8, in the potential:
group  atoms  Å³/atom  meV/atom
P1        60    16.31       0.0
P1        60    16.31       0.3
P1        60    16.27       1.1
P-1       60    16.34       1.2
P1        60    16.42       1.7
P1        30    16.07       2.0
P1        60    16.30       2.9
P1        45    16.37       2.9
P1        60    16.14       3.1
P1        30    16.18       3.1
P1        60    16.57       3.5
P1        60    16.39       3.5

The lowest of them:
P1; a 7.152, b 10.793, c 12.811, α 88.4, β 82.0, γ 89.9
Ce 0.272 0.766 0.306
Ce 0.676 0.226 0.687
Ce 0.969 0.011 0.512
Ce 0.775 0.740 0.334
Ce 0.185 0.726 0.683
Ce 0.485 0.483 0.476
Ce 0.262 0.240 0.335
Ce 0.685 0.754 0.652
Ce 0.973 0.505 0.513
Ce 0.782 0.273 0.291
Ce 0.193 0.253 0.657
Ce 0.480 0.987 0.474
Tl 0.596 0.363 0.003
Tl 0.345 0.119 0.001
Tl 0.099 0.863 0.004
Tl 0.853 0.615 0.006
Tl 0.605 0.867 0.986
Tl 0.360 0.623 0.986
Tl 0.112 0.369 0.986
Tl 0.859 0.122 0.983
Zn 0.037 0.031 0.223
Zn 0.424 0.465 0.765
Zn 0.535 0.536 0.217
Zn 0.917 0.954 0.774
Zn 0.066 0.530 0.224
Zn 0.400 0.959 0.767
Zn 0.555 0.037 0.214
Zn 0.898 0.459 0.775
O 0.044 0.623 0.364
O 0.409 0.136 0.747
O 0.301 0.100 0.193
O 0.479 0.369 0.628
O 0.035 0.854 0.245
O 0.685 0.108 0.549
O 0.214 0.886 0.444
O 0.646 0.383 0.818
O 0.530 0.136 0.350
O 0.908 0.619 0.698
O 0.808 0.582 0.192
O 0.961 0.856 0.636
O 0.495 0.381 0.299
O 0.238 0.603 0.552
O 0.769 0.398 0.438
O 0.151 0.876 0.810
O 0.988 0.125 0.361
O 0.442 0.642 0.735
O 0.310 0.617 0.175
O 0.422 0.866 0.626
O 0.085 0.354 0.248
O 0.707 0.623 0.519
O 0.217 0.371 0.476
O 0.651 0.888 0.795
O 0.488 0.634 0.354
O 0.937 0.110 0.694
O 0.811 0.102 0.167
O 0.913 0.359 0.639
O 0.537 0.881 0.295
O 0.237 0.118 0.512
O 0.746 0.876 0.477
O 0.156 0.408 0.797
Ce has 6 or 7 O at 2.17–2.68 Å; Tl has 1 O at 2.34–2.46 Å; Zn has 4 O at 1.92–2.08 Å.
